# A search for the whole electrode reaction for F1-1: K2Na2Ca10Ag3HgCl28

Its self-consistent runs, the preliminary ones and those for corrections included. Energies and band edges depend on the cutoff and k-points, and different programs and functionals share no zero
| Program | Functional | Cutoff (eV) | Cell | Å³/atom | k-points | Energy (eV) | Pressure (GPa) | Largest force (eV/Å) |
| --- | --- | --- | --- | --- | --- | --- | --- | --- |
| VASP | r2scan+rvv10 (spin) | 500 | Ag1Cl1 | 21.444 | 10 | −25.80402 |  | 0.0000 |
| VASP | r2scan+rvv10 | 600 | Ag1Cl1 | 20.829 | 8 | −25.82017 | 0.029 | 0.0000 |
| VASP | r2scan+rvv10 | 600 | Ag1Cl1 | 20.829 | 29 | −25.83056 | 0.046 | 0.0000 |
| VASP | r2scan+rvv10 (spin) | 500 | Ca4Cl8 | 27.810 | 8 | −126.04360 |  | 0.0229 |
| VASP | r2scan+rvv10 | 600 | Ca4Cl8 | 27.161 | 6 | −126.08878 | 0.046 | 0.0058 |
| VASP | r2scan+rvv10 | 600 | Ca4Cl8 | 27.161 | 20 | −126.09356 | 0.093 | 0.0058 |
| VASP | r2scan+rvv10 (spin) | 500 | Hg2Cl2 | 28.271 | 12 | −111.72820 |  | 0.0287 |
| VASP | r2scan+rvv10 | 600 | Hg2Cl2 | 26.911 | 8 | −111.76092 | −0.021 | 0.0008 |
| VASP | r2scan+rvv10 | 600 | Hg2Cl2 | 26.911 | 27 | −111.76523 | 0.081 | 0.0091 |
| VASP | r2scan+rvv10 (spin) | 500 | Na1Cl1 | 21.943 | 10 | −13.30872 |  | 0.0000 |
| VASP | r2scan+rvv10 | 600 | Na1Cl1 | 21.407 | 8 | −13.31157 | 0.001 | 0.0000 |
| VASP | r2scan+rvv10 | 600 | Na1Cl1 | 21.407 | 22 | −13.31332 | 0.087 | 0.0000 |
| VASP | r2scan+rvv10 (spin) | 500 | K4Ca8Cl20 | 24.955 | 5 | −326.78875 |  | 0.0339 |
| VASP | r2scan+rvv10 | 600 | K4Ca8Cl20 | 24.210 | 4 | −326.92789 | 0.021 | 0.0173 |
| VASP | r2scan+rvv10 | 600 | K4Ca8Cl20 | 24.210 | 12 | −326.93379 | 0.091 | 0.0182 |
| VASP | r2scan+rvv10 (spin) | 500 | Ag2Cl2 | 21.457 | 22 | −51.61039 |  | 0.0165 |
| VASP | r2scan+rvv10 | 600 | Ag2Cl2 | 20.805 | 14 | −51.65873 | 0.026 | 0.0067 |
| VASP | r2scan+rvv10 | 600 | Ag2Cl2 | 20.805 | 74 | −51.66153 | 0.107 | 0.0050 |
| VASP | r2scan+rvv10 (spin) | 500 | Cl16Ca8 | 25.134 | 5 | −252.26196 |  | 0.0472 |
| VASP | r2scan+rvv10 | 600 | Cl16Ca8 | 24.484 | 5 | −252.37546 | 0.020 | 0.0044 |
| VASP | r2scan+rvv10 | 600 | Cl16Ca8 | 24.484 | 16 | −252.37615 | 0.073 | 0.0047 |
| VASP | r2scan+rvv10 (spin) | 500 | Ca2Cl4 | 28.445 | 10 | −62.99577 |  | 0.0089 |
| VASP | r2scan+rvv10 | 600 | Ca2Cl4 | 27.323 | 10 | −63.03186 | 0.008 | 0.0036 |
| VASP | r2scan+rvv10 | 600 | Ca2Cl4 | 27.323 | 35 | −63.03462 | 0.057 | 0.0029 |
| VASP | r2scan+rvv10 (spin) | 500 | Ca10Ag6 | 29.279 | 5 | −233.17029 |  | 0.0720 |
| VASP | r2scan+rvv10 | 600 | Ca10Ag6 | 28.935 | 5 | −233.35148 | −0.013 | 0.0031 |
| VASP | r2scan+rvv10 (spin) | 500 | Ca10Ag6 | 28.935 | 12 | −233.08098 |  | 0.0699 |
| VASP | r2scan+rvv10 | 500 | Ca10Ag6 | 28.935 | 12 | −233.08100 |  | 0.0700 |
| VASP | r2scan+rvv10 | 600 | Ca10Ag6 | 28.935 | 18 | −233.25098 | 0.095 | 0.0455 |
| VASP | r2scan+rvv10 (spin) | 500 | Li1Cl1 | 16.998 | 10 | −14.03082 |  | 0.0000 |
| VASP | r2scan+rvv10 | 600 | Li1Cl1 | 16.451 | 10 | −14.03993 | −0.006 | 0.0000 |
| VASP | r2scan+rvv10 | 600 | Li1Cl1 | 16.451 | 35 | −14.04104 | 0.012 | 0.0000 |
| VASP | r2scan+rvv10 (spin) | 500 | Ca10Ag4Hg2 | 29.685 | 5 | −294.45679 |  | 0.0565 |
| VASP | r2scan+rvv10 (spin) | 600 | Ca10Ag4Hg2 | 28.962 | 5 | −294.64733 | 0.033 | 0.0140 |
| VASP | r2scan+rvv10 | 500 | Ca10Ag4Hg2 | 28.962 | 12 | −294.61007 |  | 0.0557 |
| VASP | r2scan+rvv10 (spin) | 500 | Ca10Ag4Hg2 | 28.962 | 12 | −294.61015 |  | 0.0528 |
| VASP | r2scan+rvv10 (spin) | 500 | Ca10Ag4Hg2 | 28.962 | 12 | −294.61202 |  | 0.0488 |
| VASP | r2scan+rvv10 (spin) | 600 | Ca10Ag4Hg2 | 28.962 | 18 | −294.76164 | 0.070 | 0.0477 |
| VASP | r2scan+rvv10 (spin) | 500 | K2Ca2Cl6 | 27.754 | 10 | −100.28597 |  | 0.0162 |
| VASP | r2scan+rvv10 | 600 | K2Ca2Cl6 | 26.812 | 6 | −100.33103 | 0.031 | 0.0025 |
| VASP | r2scan+rvv10 | 600 | K2Ca2Cl6 | 26.812 | 28 | −100.33261 | 0.082 | 0.0024 |
